# A search for the first reaction for F1-1: Si3SnGeO9

Its self-consistent runs, the preliminary ones and those for corrections included. Energies and band edges depend on the cutoff and k-points, and different programs and functionals share no zero
| Program | Functional | Cutoff (eV) | Cell | Å³/atom | k-points | Energy (eV) | Pressure (GPa) | Largest force (eV/Å) |
| --- | --- | --- | --- | --- | --- | --- | --- | --- |
| VASP | r2scan+rvv10 (spin) | 500 | Ge2O4 | 9.317 | 24 | −61.27382 |  | 0.2154 |
| VASP | r2scan+rvv10 | 600 | Ge2O4 | 9.285 | 16 | −61.29690 | −0.192 | 0.0018 |
| VASP | r2scan+rvv10 | 600 | Ge2O4 | 9.285 | 72 | −61.30058 | 0.066 | 0.0069 |
| VASP | r2scan+rvv10 (spin) | 500 | Si3O6 | 12.652 | 13 | −88.07432 |  | 0.0494 |
| VASP | r2scan+rvv10 | 600 | Si3O6 | 12.206 | 7 | −88.09408 | −0.076 | 0.0245 |
| VASP | r2scan+rvv10 | 600 | Si3O6 | 12.206 | 27 | −88.09413 | −0.072 | 0.0242 |
| VASP | r2scan+rvv10 (spin) | 500 | Sn2O4 | 12.091 | 15 | −83.33456 |  | 0.0493 |
| VASP | r2scan+rvv10 | 600 | Sn2O4 | 12.022 | 12 | −83.33614 | −0.017 | 0.0026 |
| VASP | r2scan+rvv10 | 600 | Sn2O4 | 12.022 | 42 | −83.34061 | 0.068 | 0.0047 |
| VASP | r2scan+rvv10 | 600 | O1H2 | 650.000 | 1 | −15.06425 | −0.002 | 0.0013 |
| VASP | r2scan+rvv10 | 600 | O1H2 | 650.000 | 1 | −15.06427 | −0.002 | 0.0012 |
| VASP | r2scan+rvv10 (spin) | 500 | H24O12 | 7.553 | 6 | −189.25167 |  | 0.1471 |
| VASP | r2scan+rvv10 | 600 | H24O12 | 7.623 | 6 | −189.36404 | 0.038 | 0.0118 |
| VASP | r2scan+rvv10 | 600 | H24O12 | 7.623 | 16 | −189.36397 | −0.233 | 0.0119 |
| VASP | r2scan+rvv10 (spin) | 500 | H24O12 | 7.799 | 6 | −189.14530 |  | 0.1302 |
| VASP | r2scan+rvv10 | 600 | H24O12 | 7.701 | 6 | −189.29033 | 0.054 | 0.0072 |
| VASP | r2scan+rvv10 | 600 | H24O12 | 7.701 | 18 | −189.29000 | −0.189 | 0.0077 |
| VASP | r2scan+rvv10 (spin) | 500 | H8O4 | 6.227 | 12 | −63.04217 |  | 0.1829 |
| VASP | r2scan+rvv10 | 600 | H8O4 | 6.065 | 12 | −63.09342 | 0.128 | 0.0228 |
| VASP | r2scan+rvv10 | 600 | H8O4 | 6.065 | 40 | −63.09322 | −0.156 | 0.0229 |
| VASP | r2scan+rvv10 (spin) | 500 | Si4H4O10 | 12.415 | 9 | −148.35507 |  | 0.1113 |
| VASP | r2scan+rvv10 | 600 | Si4H4O10 | 12.088 | 7 | −148.42636 | −0.020 | 0.0044 |
| VASP | r2scan+rvv10 | 600 | Si4H4O10 | 12.088 | 31 | −148.42735 | −0.039 | 0.0070 |
| VASP | r2scan+rvv10 (spin) | 500 | Sn12O24 | 12.013 | 6 | −499.65001 |  | 0.0406 |
| VASP | r2scan+rvv10 | 600 | Sn12O24 | 11.934 | 6 | −499.66321 | 0.078 | 0.0116 |
| VASP | r2scan+rvv10 | 600 | Sn12O24 | 11.934 | 18 | −499.67825 | 0.047 | 0.0098 |
